# A search for the full decomposition for S514: SrCuHg3Au2I12

Its self-consistent runs, the preliminary ones and those for corrections included. Energies and band edges depend on the cutoff and k-points, and different programs and functionals share no zero
| Program | Functional | Cutoff (eV) | Cell | Å³/atom | k-points | Energy (eV) | Pressure (GPa) | Largest force (eV/Å) |
| --- | --- | --- | --- | --- | --- | --- | --- | --- |
| VASP | r2scan+rvv10 (spin) | 500 | Au8I24 | 41.579 | 4 | −980.56794 |  | 0.1310 |
| VASP | r2scan+rvv10 | 600 | Au8I24 | 37.259 | 4 | −981.29786 | 0.022 | 0.0123 |
| VASP | r2scan+rvv10 | 600 | Au8I24 | 37.324 | 5 | −981.30516 | 0.012 | 0.0045 |
| VASP | r2scan+rvv10 | 600 | Au8I24 | 37.324 | 16 | −981.28578 | −0.012 | 0.0216 |
| VASP | r2scan+rvv10 | 600 | Au8I24 | 37.324 | 11 | −981.28675 | 0.067 | 0.0208 |
| VASP | r2scan+rvv10 (spin) | 500 | Au4I4 | 33.309 | 6 | −295.33720 |  | 0.1507 |
| VASP | r2scan+rvv10 | 600 | Au4I4 | 32.507 | 6 | −295.34032 | 0.026 | 0.0066 |
| VASP | r2scan+rvv10 | 600 | Au4I4 | 32.507 | 18 | −295.38504 | −0.119 | 0.0172 |
| VASP | r2scan+rvv10 (spin) | 500 | Cu3I4 | 29.843 | 4 | −130.52429 |  | 0.0013 |
| VASP | r2scan+rvv10 | 600 | Cu3I4 | 29.058 | 8 | −130.57113 | −0.020 | 0.0065 |
| VASP | r2scan+rvv10 (spin) | 500 | Cu3I4 | 29.058 | 10 | −130.52434 |  | 0.0029 |
| VASP | r2scan+rvv10 | 500 | Cu3I4 | 29.058 | 10 | −130.52428 |  | 0.0025 |
| VASP | r2scan+rvv10 (spin) | 500 | Cu3I4 | 29.058 | 18 | −130.52384 |  | 0.0033 |
| VASP | r2scan+rvv10 (spin) | 500 | Cu6I8 | 29.058 | 13 | −261.07778 |  | 0.0092 |
| VASP | r2scan+rvv10 | 500 | Cu3I4 | 29.058 | 14 | −130.53471 |  | 0.0089 |
| VASP | r2scan+rvv10 | 600 | Cu3I4 | 29.058 | 19 | −130.52754 | 0.071 | 0.0033 |
| VASP | r2scan+rvv10 (spin) | 500 | Hg2I4 | 42.155 | 9 | −196.68224 |  | 0.0675 |
| VASP | r2scan+rvv10 | 600 | Hg2I4 | 40.215 | 7 | −196.70059 | 0.029 | 0.0089 |
| VASP | r2scan+rvv10 | 600 | Hg2I4 | 40.231 | 7 | −196.70063 | 0.001 | 0.0014 |
| VASP | r2scan+rvv10 | 600 | Hg2I4 | 40.231 | 26 | −196.73687 | −0.087 | 0.0207 |
| VASP | r2scan+rvv10 (spin) | 500 | Sr4I8 | 43.413 | 6 | −296.23889 |  | 0.0494 |
| VASP | r2scan+rvv10 | 600 | Sr4I8 | 42.576 | 5 | −296.23438 | −0.005 | 0.0043 |
| VASP | r2scan+rvv10 | 600 | Sr4I8 | 42.576 | 15 | −296.26948 | −0.051 | 0.0083 |
| VASP | r2scan+rvv10 (spin) | 500 | Cu3Au1 | 13.121 | 10 | −81.07626 |  | 0.0000 |
| VASP | r2scan+rvv10 | 600 | Cu3Au1 | 12.886 | 14 | −81.08016 | 0.014 | 0.0000 |
| VASP | r2scan+rvv10 (spin) | 500 | Cu3Au1 | 12.886 | 28 | −81.22238 |  | 0.0000 |
| VASP | r2scan+rvv10 | 500 | Cu3Au1 | 12.886 | 28 | −81.22238 |  | 0.0000 |
| VASP | r2scan+rvv10 | 600 | Cu3Au1 | 12.886 | 91 | −81.22633 | −0.743 | 0.0000 |
| VASP | r2scan+rvv10 (spin) | 500 | Sr1Au5 | 21.472 | 12 | −269.34475 |  | 0.0000 |
| VASP | r2scan+rvv10 | 600 | Sr1Au5 | 21.098 | 12 | −269.29914 | −0.105 | 0.0000 |
| VASP | r2scan+rvv10 (spin) | 500 | Sr1Au5 | 21.098 | 28 | −269.40206 |  | 0.0000 |
| VASP | r2scan+rvv10 | 500 | Sr1Au5 | 21.098 | 28 | −269.40205 |  | 0.0000 |
| VASP | r2scan+rvv10 | 600 | Sr1Au5 | 21.098 | 40 | −269.42994 | −0.311 | 0.0000 |
| VASP | r2scan+rvv10 (spin) | 500 | Hg8Sr1 | 26.695 | 8 | −410.93774 |  | 0.1130 |
| VASP | r2scan+rvv10 | 600 | Hg8Sr1 | 25.586 | 9 | −411.24617 | −0.103 | 0.0094 |
| VASP | r2scan+rvv10 (spin) | 500 | Hg8Sr1 | 25.586 | 26 | −411.08010 |  | 0.0542 |
| VASP | r2scan+rvv10 | 500 | Hg8Sr1 | 25.586 | 26 | −411.08009 |  | 0.0546 |
| VASP | r2scan+rvv10 | 600 | Hg8Sr1 | 25.586 | 36 | −411.17034 | 0.124 | 0.0871 |
| VASP | r2scan+rvv10 | 600 | Hg8Sr1 | 25.562 | 36 | −411.20710 | −0.030 | 0.0056 |
| VASP | r2scan+rvv10 (spin) | 500 | Sr4Hg4Au8 | 24.117 | 6 | −678.04301 |  | 0.1515 |
| VASP | r2scan+rvv10 | 600 | Sr4Hg4Au8 | 23.484 | 10 | −678.32100 | −0.011 | 0.0116 |
| VASP | r2scan+rvv10 (spin) | 500 | Sr4Hg4Au8 | 23.484 | 18 | −677.98484 |  | 0.0365 |
| VASP | r2scan+rvv10 | 500 | Sr4Hg4Au8 | 23.484 | 18 | −677.98483 |  | 0.0294 |
| VASP | r2scan+rvv10 | 600 | Sr4Hg4Au8 | 23.484 | 32 | −678.16548 | 0.030 | 0.0293 |
| VASP | r2scan+rvv10 (spin) | 500 | Sr1Hg11 | 26.744 | 10 | −557.02270 |  | 0.1560 |
| VASP | r2scan+rvv10 | 600 | Sr1Hg11 | 25.559 | 10 | −557.48146 | −0.034 | 0.0238 |
| VASP | r2scan+rvv10 | 600 | Sr1Hg11 | 25.464 | 12 | −557.36184 | 0.020 | 0.0101 |
| VASP | r2scan+rvv10 | 600 | Sr1Hg11 | 25.416 | 12 | −557.36437 | −0.042 | 0.0087 |
| VASP | r2scan+rvv10 (spin) | 500 | Sr1Hg11 | 25.416 | 23 | −557.24475 |  | 0.0590 |
| VASP | r2scan+rvv10 | 500 | Sr1Hg11 | 25.416 | 23 | −557.24475 |  | 0.0530 |
| VASP | r2scan+rvv10 | 600 | Sr1Hg11 | 25.416 | 40 | −557.33748 | 0.085 | 0.0506 |
| VASP | r2scan+rvv10 (spin) | 500 | Sr4Hg10Au6 | 25.020 | 6 | −870.81296 |  | 0.1407 |
| VASP | r2scan+rvv10 | 600 | Sr4Hg10Au6 | 24.349 | 9 | −871.10115 | 0.015 | 0.0120 |
| VASP | r2scan+rvv10 (spin) | 500 | Sr4Hg10Au6 | 24.349 | 18 | −870.87345 |  | 0.0925 |
| VASP | r2scan+rvv10 | 500 | Sr4Hg10Au6 | 24.349 | 18 | −870.87345 |  | 0.0953 |
| VASP | r2scan+rvv10 | 600 | Sr4Hg10Au6 | 24.349 | 30 | −870.95709 | −0.008 | 0.1041 |
